# Excerpts of the magnetic runs: Yb2Os3S8O24 (part 3 of 3)

These runs are our DFT code's, and start from VASP's structure. Unless another functional is named they are based on r²SCAN, with a Hubbard U where the polymorph has one.

The nominal charges in Yb2Os3S8O24 are Yb +2, Os +4, S +4 and O -2.

Our DFT code, the lowest of the runs with spin–orbit coupling, polymorph S5. Fully relativistic potentials give this energy a zero of its own.
  R²SCAN+U gives a shell that isn't half full too little orbital moment, in an f shell by several times, so its orbital and total
  moments here are unreliable
Magnetization: |M| = 1.9143 μB,  M = (-0.0184, -1.9141, +0.0177) μB
E sigma→0 (E₀):  -82554.119686 eV
--- Hubbard shell moments (per corrected site; Tr N in electrons; μ in μ_B) ---
  shell 0 (Yb): Tr N=12.9899  μ_S=(+0.0007, -0.8863, +0.0003)  μ_L=(+0.0068, -0.5988, +0.0000)  μ=(+0.0074, -1.4851, +0.0003)
  shell 1 (Yb): Tr N=12.9937  μ_S=(-0.0002, +0.8815, -0.0001)  μ_L=(-0.0129, +0.5750, +0.0019)  μ=(-0.0131, +1.4565, +0.0019)
  shell 2 (Os): Tr N=6.0834  μ_S=(+0.0156, -1.1955, +0.0044)  μ_L=(+0.0648, -0.1815, -0.0828)  μ=(+0.0804, -1.3770, -0.0784)
  shell 3 (Os): Tr N=6.0680  μ_S=(-0.0204, -1.3137, -0.0110)  μ_L=(-0.0707, -0.1717, +0.0395)  μ=(-0.0911, -1.4854, +0.0286)
  shell 4 (Os): Tr N=6.5837  μ_S=(+0.0011, +1.0629, +0.0080)  μ_L=(+0.0154, +0.2445, -0.0111)  μ=(+0.0166, +1.3074, -0.0031)

Our DFT code, high-frequency dielectric response in HSE06, polymorph S5
The run left the spins that it started with, so it sets no share of exact exchange, and the final method is HSE06+D4.

On the structure relaxed in HSE06+D4, polymorph S5 (37 atoms, P1, 14.31 Å³ an atom). The gaps are between the points of a coarse k-mesh, and so are upper limits
method and order          E (eV)        gap (eV)  net moment (μB)  moments (μB)
HSE06+D4, lowest order    -82575.65177  1.358     0.0              O |m| 0.00 to 0.26 Yb +0.99,+0.98 Os -0.64,-0.32,+0.10
HSE06+D4, parallel spins  -82575.65164  1.358     4.0              O |m| 0.00 to 0.26 Yb +0.99,+0.98 Os +0.64,+0.32,-0.10
runs in which some moments turned over or changed size, to under a third, and which so ended in another state than they started in: that relaxation

The lowest order's own cell after that relaxation, and its moments over 0.3 μB, polymorph S5. Some moments turned over or were lost in that relaxation, so this is no longer the lowest order
a =   8.0661   0.0084  -0.0280  (Å; length 8.066)
b =  -2.2114   8.1056   0.0126  (Å; length 8.402)
c =  -2.3241  -1.7513   8.1027  (Å; length 8.609)
element  fractional position   moment (μB)
Yb       0.9814 0.9277 0.9798  +0.99
Yb       0.5534 0.5142 0.0392  +0.98
Os       0.2419 0.8257 0.5976  -0.64
Os       0.0088 0.3871 0.5287  -0.32

Our DFT code, HSE06+D4, polymorph S5: the lowest order once more, with slower mixing and whole bands filled, since none of the final hybrid runs ended in it. It is on the structure that r²SCAN+U+D4 relaxed, at 500 eV and on a 2×2×2 k-mesh
Crystal: 37 atoms, lattice volume = 535.851 Å³
Magnetization: 0.0000 μB (144.0000 up, 144.0000 down)
Absolute magnetization: 5.9506 μB (∫|ρ↑−ρ↓|, with the PAW one-centre terms)
E sigma→0 (E₀):  -82575.344037 eV
gap on that mesh (eV): 1.469
element  moment in r²SCAN+U (μB)  in HSE06 (μB)
Yb       +0.98                    +0.99
Yb       +0.98                    +0.98
Os       -0.81                    -0.74
Os       -0.73                    -0.56
Os       +0.73                    +0.44

Starting structure, polymorph S6, from a relaxation in r²SCAN+rVV10 that didn't meet its tolerances
atoms  volume (Å³ an atom)
37     13.194

Our DFT code, linear response in r²SCAN+U, polymorph S6, in a first state, with U in = Os 4.0 eV, Yb 4.0 eV, cell repeated 1×1×1
Crystal: 37 atoms, lattice volume = 488.170 Å³
Yb (atom 32 and its equivalents): n₀ = 13.0185, χ₀ = -1.0315 eV⁻¹, χ = -0.1011 eV⁻¹, U = 8.796 eV
Yb (atom 33 and its equivalents): n₀ = 13.2606, χ₀ = -1.1186 eV⁻¹, χ = -0.1163 eV⁻¹, U = 7.506 eV
Os (atom 34 and its equivalents): n₀ = 6.3412, χ₀ = -0.3743 eV⁻¹, χ = -0.1503 eV⁻¹, U = 3.737 eV
Os (atom 35 and its equivalents): n₀ = 6.3068, χ₀ = -0.3144 eV⁻¹, χ = -0.1445 eV⁻¹, U = 3.697 eV
Os (atom 36 and its equivalents): n₀ = 6.4615, χ₀ = -0.3235 eV⁻¹, χ = -0.1502 eV⁻¹, U = 3.550 eV

Our DFT code, linear response in r²SCAN+U, polymorph S6, in the lowest state of an earlier search, with U in = Os 3.66 eV, Yb 8.15 eV, cell repeated 1×1×1
Crystal: 37 atoms, lattice volume = 488.170 Å³
Yb (atom 32 and its equivalents): n₀ = 12.9696, χ₀ = -0.0035 eV⁻¹, χ = -0.0032 eV⁻¹, U = 31.973 eV
Yb (atom 33 and its equivalents): n₀ = 12.9738, χ₀ = -0.0073 eV⁻¹, χ = -0.0071 eV⁻¹, U = 3.544 eV
Os (atom 34 and its equivalents): n₀ = 6.4980, χ₀ = -0.3465 eV⁻¹, χ = -0.1534 eV⁻¹, U = 3.615 eV
Os (atom 35 and its equivalents): n₀ = 6.3212, χ₀ = -0.3034 eV⁻¹, χ = -0.1457 eV⁻¹, U = 3.547 eV
Os (atom 36 and its equivalents): n₀ = 6.4105, χ₀ = -0.3011 eV⁻¹, χ = -0.1459 eV⁻¹, U = 3.518 eV

Mean energy of the shell's filled levels (eV), polymorph S6, and the U at which r²SCAN+U meets HSE06: U in + (HSE06 − at U in) / (at U in + 1 − at U in)
element  measured from                      HSE06   at U in  at U in + 1  U (eV)
Yb       the mean of the filled O p levels  -0.394  -3.746   -4.28        1.88

Our DFT code, linear response in r²SCAN+U, polymorph S6, in the lowest state of an earlier search, with U in = Os 3.56 eV, Yb 1.88 eV, cell repeated 1×1×1
Crystal: 37 atoms, lattice volume = 488.170 Å³
Yb (atom 32 and its equivalents): n₀ = 13.1211, χ₀ = -1.0187 eV⁻¹, χ = -0.1247 eV⁻¹, U = 6.383 eV
Yb (atom 33 and its equivalents): n₀ = 13.2812, χ₀ = -1.0832 eV⁻¹, χ = -0.1240 eV⁻¹, U = 6.492 eV
Os (atom 34 and its equivalents): n₀ = 6.4390, χ₀ = -0.3773 eV⁻¹, χ = -0.1589 eV⁻¹, U = 3.634 eV
Os (atom 35 and its equivalents): n₀ = 6.2917, χ₀ = -0.5060 eV⁻¹, χ = -0.1584 eV⁻¹, U = 4.107 eV
Os (atom 36 and its equivalents): n₀ = 6.4150, χ₀ = -0.3009 eV⁻¹, χ = -0.1449 eV⁻¹, U = 3.559 eV

Our DFT code, linear response in r²SCAN+U, polymorph S6, in the lowest state of the search below, with U in = Os 3.77 eV, Yb 6.44 eV, cell repeated 1×1×1
Crystal: 37 atoms, lattice volume = 488.170 Å³
Yb (atom 32 and its equivalents): n₀ = 12.9827, χ₀ = -0.0111 eV⁻¹, χ = -0.0110 eV⁻¹, U = 0.763 eV
Yb (atom 33 and its equivalents): n₀ = 13.0380, χ₀ = -1.0482 eV⁻¹, χ = -0.1142 eV⁻¹, U = 7.726 eV
Os (atom 34 and its equivalents): n₀ = 6.4882, χ₀ = -0.4067 eV⁻¹, χ = -0.1536 eV⁻¹, U = 3.758 eV
Os (atom 35 and its equivalents): n₀ = 6.3190, χ₀ = -0.3042 eV⁻¹, χ = -0.1443 eV⁻¹, U = 3.610 eV
Os (atom 36 and its equivalents): n₀ = 6.4054, χ₀ = -0.2964 eV⁻¹, χ = -0.1442 eV⁻¹, U = 3.544 eV

Mean energy of the shell's filled levels (eV), polymorph S6, and the U at which r²SCAN+U meets HSE06: U in + (HSE06 − at U in) / (at U in + 1 − at U in)
element  measured from                      HSE06   at U in  at U in + 1  U (eV)
Yb       the mean of the filled O p levels  -0.394  -2.298   -3.322       4.58



Occupation-matrix control in r²SCAN+U, polymorph S6, Yb with 13 electrons: 12 of 12 starts converged (its two orbital bases give 11 distinct high-spin fillings), and the lowest 10 are listed.
  
start                                                                                     above lowest (eV an ion)  gap (eV)  moments (μB)
↑ z3 xz2 yz2 z(x2-y2) xyz x(x2-3y2) y(3x2-y2), ↓ z3 xz2 yz2 z(x2-y2) xyz y(3x2-y2)        0.0000                    0.07      S |m| 0.00 to 0.18 Yb +0.99,+0.93 Os |m| 0.37 to 0.48
↑ z3 xz2 yz2 z(x2-y2) xyz x(x2-3y2) y(3x2-y2), ↓ z3 xz2 yz2 z(x2-y2) xyz x(x2-3y2)        0.0002                    0.07      S |m| 0.00 to 0.18 Yb +0.99,+0.93 Os |m| 0.37 to 0.48
↑ x3 y3 z3 x(y2-z2) y(z2-x2) z(x2-y2) xyz, ↓ x3 z3 x(y2-z2) y(z2-x2) z(x2-y2) xyz         0.0004                    0.07      S |m| 0.00 to 0.18 Yb +0.99,+0.93 Os |m| 0.37 to 0.48
↑ x3 y3 z3 x(y2-z2) y(z2-x2) z(x2-y2) xyz, ↓ x3 y3 z3 x(y2-z2) y(z2-x2) xyz               0.0041                    0.07      S |m| 0.00 to 0.18 Yb +0.99,+0.93 Os |m| 0.37 to 0.48
↑ z3 xz2 yz2 z(x2-y2) xyz x(x2-3y2) y(3x2-y2), ↓ z3 xz2 z(x2-y2) xyz x(x2-3y2) y(3x2-y2)  0.0043                    0.07      S |m| 0.00 to 0.18 Yb +0.99,+0.93 Os |m| 0.37 to 0.48
↑ x3 y3 z3 x(y2-z2) y(z2-x2) z(x2-y2) xyz, ↓ x3 y3 z3 x(y2-z2) y(z2-x2) z(x2-y2) xyz      0.0120                    0.07      S |m| 0.00 to 0.18 Yb +0.99,+0.93 Os |m| 0.37 to 0.48
↑ z3 xz2 yz2 z(x2-y2) xyz x(x2-3y2) y(3x2-y2), ↓ z3 yz2 z(x2-y2) xyz x(x2-3y2) y(3x2-y2)  0.0229                    0.07      S |m| 0.00 to 0.18 Yb +0.99,+0.93 Os |m| 0.37 to 0.48
↑ x3 y3 z3 x(y2-z2) y(z2-x2) z(x2-y2) xyz, ↓ x3 y3 z3 y(z2-x2) z(x2-y2) xyz               0.0240                    0.07      S |m| 0.00 to 0.18 Yb +0.99,+0.93 Os |m| 0.37 to 0.48
↑ x3 y3 z3 x(y2-z2) y(z2-x2) z(x2-y2) xyz, ↓ x3 y3 z3 x(y2-z2) y(z2-x2) z(x2-y2)          0.0302                    0.07      S |m| 0.00 to 0.18 Yb +1.00,+0.93 Os |m| 0.36 to 0.48
↑ x3 y3 z3 x(y2-z2) y(z2-x2) z(x2-y2) xyz, ↓ x3 y3 z3 x(y2-z2) z(x2-y2) xyz               0.0320                    0.07      S |m| 0.00 to 0.18 Yb +1.00,+0.93 Os |m| 0.37 to 0.48

Occupation-matrix control in r²SCAN+U, polymorph S6, Os with 5 electrons: 5 of 5 starts converged (the shell has 1 high-spin filling), and the lowest 5 are listed. Heights are counted from the state that the search began with, which lies below them all
start                        above lowest (eV an ion)  gap (eV)  moments (μB)
↑ xz yz xy, ↓ yz xy          0.0001                    0.07      S |m| 0.00 to 0.18 Yb +0.99,+0.93 Os |m| 0.36 to 0.48
↑ z2 xz yz x2-y2 xy, ↓ none  0.0002                    0.07      S |m| 0.00 to 0.18 Yb +0.99,+0.93 Os |m| 0.37 to 0.48
↑ z2 xz yz xy, ↓ xz          0.1065                    0.00      S |m| 0.00 to 0.24 Yb +0.99,+0.74 Os |m| 0.67 to 0.74
↑ z2 xz yz xy, ↓ yz          0.1066                    0.00      S |m| 0.00 to 0.24 Yb +0.99,+0.74 Os |m| 0.67 to 0.74
↑ xz yz xy, ↓ xz yz          0.1066                    0.00      S |m| 0.00 to 0.24 Yb +0.99,+0.74 Os |m| 0.67 to 0.74

U-ramping in r²SCAN+U, polymorph S6
share of U  E (eV)        gap (eV)
0           -82688.33948  0.0
0.1         -82687.28648  0.0
0.2         -82686.24055  0.0
0.4         -82684.23777  0.0
0.6         -82682.32837  0.0
0.8         -82680.56649  0.0
1           -82678.9318   0.0

The routes to the ground state at that U, polymorph S6. Each is named for its start, which the run is free to leave. The fillings tried have the nominal charge's count of electrons, or one within an electron of it. Where none of them beat the state that the search began with, an element's lowest filling is that state's
route                          E (eV)        gap (eV)  moments (μB)
lowest of all                  -82679.00157  0.069     S +0.00,+0.00,+0.00,+0.00,+0.00,+0.00,-0.06,-0.18 Yb +0.99,+0.93 Os +0.37,+0.48,+0.48
each element's lowest filling  -82679.00146  0.069     S +0.00,+0.00,+0.00,+0.00,+0.00,+0.00,-0.06,-0.18 Yb +0.99,+0.93 Os +0.37,+0.48,+0.48
Our code's search              -82679.00157  0.069     S +0.00,+0.00,+0.00,+0.00,+0.00,+0.00,-0.06,-0.18 Yb +0.99,+0.93 Os +0.37,+0.48,+0.48
U-ramping                      -82678.9318   0.0       S -0.00,+0.00,-0.00,+0.00,+0.00,-0.00,-0.01,-0.14 Yb +0.99,-0.77 Os -0.75,+0.56,+0.42

Unlike fillings after relaxation of the cell and atoms in r²SCAN+U+D4, polymorph S6. The spin orders are calculated on filling 1
state      atoms  volume (Å³ an atom)  space group  E (eV)        gap (eV)  moments (μB)
filling 1  37     13.54                P1           -82682.51409  0.481     S +0.00,+0.00,+0.00,+0.00,+0.00,+0.00,-0.05,-0.25 Yb +0.99,+0.99 Os +0.40,+0.53,+0.49
filling 2  37     13.545               P1           -82682.50339  0.466     S +0.00,+0.00,+0.00,+0.00,+0.00,+0.00,-0.05,-0.24 Yb +0.99,+0.99 Os +0.40,+0.53,+0.49
filling 3  37     13.599               P1           -82682.35026  0.667     S +0.00,+0.00,+0.00,+0.00,+0.00,+0.00,+0.10,+0.18 Yb +0.99,-0.99 Os +0.88,+0.65,+0.57

The same in HSE06+D4, polymorph S6
state      E (eV)        gap (eV)  moments (μB)
filling 1  -82575.65453  0.8       S -0.00,+0.00,+0.00,+0.00,+0.00,+0.00,+0.08,-0.13 Yb +0.98,+0.98 Os +0.18,+0.55,+0.46
filling 3  -82575.2953   0.557     S +0.00,+0.00,+0.00,+0.00,+0.00,+0.00,+0.12,+0.19 Yb +0.98,-0.98 Os +0.86,+0.66,+0.57

The primitive cell to which the supercells and wavevectors below refer, and its spins, polymorph S6
a =   7.2758   0.0073   0.0132  (Å; length 7.276)
b =  -2.3176   7.4206  -0.0169  (Å; length 7.774)
c =  -0.2071  -2.3922   9.2799  (Å; length 9.586)
element  fractional position   moment (μB)
Yb       0.7884 0.9346 0.0289  +0.99
Yb       0.4101 0.4584 0.9133  +0.99
Os       0.5092 0.5083 0.4807  +0.40
Os       0.5119 0.0073 0.4888  +0.53
Os       0.0103 0.5117 0.4845  +0.49

Collinear spin orders in r²SCAN+U, polymorph S6: the lowest 14 of 30, each against parallel spins in its own supercell (rows of the matrix on the primitive cell)
supercell    spins       above parallel (meV a primitive cell)  gap (eV)
100/010/001  ududu       -33.595                                0.41
100/010/001  uuudu       -33.552                                0.41
100/010/001  uddud       -33.532                                0.41
100/010/001  uudud       -33.508                                0.41
100/010/002  uddudduudu  -33.434                                0.41
100/010/002  uuududddud  -33.329                                0.41
100/010/002  uududddudu  -33.305                                0.41
100/010/002  ududududud  -33.170                                0.41
101/011/002  uuuddddduu  -21.742                                0.86
101/011/002  ududdduduu  -21.733                                0.86
101/011/002  udduuduudd  -21.723                                0.86
100/020/001  uududddudu  -10.570                                0.70
100/011/002  uuududddud  -9.574                                 0.72
100/010/001  uduuu       -0.733                                 0.46

The order that is called the lowest from here on, polymorph S6
ududu in 100/010/001

Orders of polymorph S6 that are left out of that ranking and of the fit
supercell    spins       above parallel (meV a primitive cell)  why
100/010/001  uuudu       -34.965                                A shell's filling changed, in it or in its cell's parallel start.
100/010/001  uuduu       117.101                                A shell's filling changed, in it or in its cell's parallel start.
100/010/001  ududu       -35.088                                A shell's filling changed, in it or in its cell's parallel start.
100/010/001  uudud       -35.039                                A shell's filling changed, in it or in its cell's parallel start.
100/010/001  udduu       117.028                                A shell's filling changed, in it or in its cell's parallel start.
100/010/001  uddud       -34.911                                A shell's filling changed, in it or in its cell's parallel start.
100/020/001  uuuddddduu  116.562                                A shell's filling changed, in it or in its cell's parallel start.
100/020/001  uuddudduud  118.739                                A shell's filling changed, in it or in its cell's parallel start.


Our DFT code, HSE06, polymorph S6, the lowest order, run in supercell 100/010/001
Crystal: 37 atoms, lattice volume = 500.981 Å³
Magnetization: 0.0000 μB (144.0000 up, 144.0000 down)
Absolute magnetization: 4.9446 μB (∫|ρ↑−ρ↓|, with the PAW one-centre terms)
E sigma→0 (E₀):  -82569.269756 eV

Our DFT code, HSE06, polymorph S6, a rival (uuudu in 100/010/001), run in supercell 100/010/001
Crystal: 37 atoms, lattice volume = 500.981 Å³
Magnetization: 2.0000 μB (145.0000 up, 143.0000 down)
Absolute magnetization: 4.9446 μB (∫|ρ↑−ρ↓|, with the PAW one-centre terms)
E sigma→0 (E₀):  -82569.269532 eV

That rival above the lowest order, polymorph S6. It is the closest among the orders that fit one supercell with the lowest, kept their moments before the hybrid and differ from it in the fitted pairs' alignments. The hybrid's difference is rounded to a hundredth of a meV
functional  meV a primitive cell
r²SCAN+U    0.043
HSE06       0.220

No Monte Carlo for polymorph S6, as the fit doesn't determine the couplings: it misses an order that is left out by over two fifths of the rms energy
range of the orders' energies, a spin, over k_B (K): 349

The lowest order after its own relaxation in r²SCAN+U+D4, polymorph S6
state         atoms  volume (Å³ an atom)  space group  E (eV)        gap (eV)  moments (μB)
lowest order  37     13.537               P1           -82682.55504  0.52      S -0.00,-0.00,+0.00,+0.00,-0.00,-0.00,-0.05,-0.21 Yb +0.99,-0.99 Os +0.43,-0.69,+0.49



Our DFT code, the lowest of the runs with spin–orbit coupling, polymorph S6. Fully relativistic potentials give this energy a zero of its own.
  R²SCAN+U gives a shell that isn't half full too little orbital moment, in an f shell by several times, so its orbital and total
  moments here are unreliable
Magnetization: |M| = 0.0875 μB,  M = (-0.0751, +0.0011, +0.0449) μB
E sigma→0 (E₀):  -82555.231998 eV
--- Hubbard shell moments (per corrected site; Tr N in electrons; μ in μ_B) ---
  shell 0 (Yb): Tr N=12.9835  μ_S=(+0.8952, +0.0002, -0.0006)  μ_L=(+0.6055, +0.0009, -0.0043)  μ=(+1.5006, +0.0011, -0.0049)
  shell 1 (Yb): Tr N=12.9795  μ_S=(-0.8942, -0.0002, -0.0003)  μ_L=(-0.5978, +0.0050, -0.0108)  μ=(-1.4920, +0.0048, -0.0112)
  shell 2 (Os): Tr N=6.4237  μ_S=(+0.6125, +0.0003, +0.0267)  μ_L=(+0.2523, -0.0334, +0.0087)  μ=(+0.8648, -0.0331, +0.0354)
  shell 3 (Os): Tr N=6.2636  μ_S=(-0.9903, -0.0099, +0.0075)  μ_L=(-0.2867, -0.0188, +0.0150)  μ=(-1.2770, -0.0288, +0.0225)
  shell 4 (Os): Tr N=6.3514  μ_S=(+0.7317, +0.0156, -0.0236)  μ_L=(+0.1538, +0.2098, -0.0778)  μ=(+0.8855, +0.2254, -0.1014)

Our DFT code, high-frequency dielectric response in HSE06, polymorph S6
The run left the spins that it started with, so it sets no share of exact exchange, and the final method is HSE06+D4.


The lowest order's own cell after that relaxation, and its moments over 0.3 μB, polymorph S6
a =   7.1644  -0.0074  -0.0071  (Å; length 7.164)
b =  -2.2970   7.3579  -0.0018  (Å; length 7.708)
c =  -0.2250  -2.3592   9.3093  (Å; length 9.606)
element  fractional position   moment (μB)
Yb       0.7926 0.9350 0.0287  +0.98
Yb       0.4058 0.4580 0.9127  -0.98
Os       0.5145 0.0100 0.4866  -0.66
Os       0.0078 0.5099 0.4851  +0.43

Starting structure, polymorph S8, as r²SCAN+rVV10 relaxed it
atoms  volume (Å³ an atom)
37     14.366

Our DFT code, linear response in r²SCAN+U, polymorph S8, in a first state, with U in = Os 4.0 eV, Yb 4.0 eV, cell repeated 1×1×1
Crystal: 37 atoms, lattice volume = 531.551 Å³
The response gave no U.

Our DFT code, linear response in r²SCAN+U, polymorph S8, in the lowest state of an earlier search, with U in = Os 4.0 eV, Yb 4.0 eV, cell repeated 1×1×1
Crystal: 37 atoms, lattice volume = 531.551 Å³
Yb (atom 32 and its equivalents): n₀ = 13.0226, χ₀ = -1.3598 eV⁻¹, χ = -0.1194 eV⁻¹, U = 7.670 eV
Yb (atom 33 and its equivalents): n₀ = 13.0392, χ₀ = -1.5862 eV⁻¹, χ = -0.1207 eV⁻¹, U = 7.674 eV
Os (atom 34 and its equivalents): n₀ = 6.0613, χ₀ = -0.4590 eV⁻¹, χ = -0.1724 eV⁻¹, U = 3.505 eV
Os (atom 35 and its equivalents): n₀ = 6.2607, χ₀ = -0.3730 eV⁻¹, χ = -0.1529 eV⁻¹, U = 3.817 eV
Os (atom 36 and its equivalents): n₀ = 6.6610, χ₀ = -0.5897 eV⁻¹, χ = -0.1834 eV⁻¹, U = 3.653 eV

Our DFT code, linear response in r²SCAN+U, polymorph S8, in the lowest state of the search below, with U in = Os 3.66 eV, Yb 7.67 eV, cell repeated 1×1×1
Crystal: 37 atoms, lattice volume = 531.551 Å³
Yb (atom 32 and its equivalents): n₀ = 12.9784, χ₀ = -0.0081 eV⁻¹, χ = -0.0080 eV⁻¹, U = 2.109 eV
Yb (atom 33 and its equivalents): n₀ = 12.9779, χ₀ = -0.0077 eV⁻¹, χ = -0.0075 eV⁻¹, U = 3.002 eV
Os (atom 34 and its equivalents): n₀ = 6.0968, χ₀ = -0.4420 eV⁻¹, χ = -0.1725 eV⁻¹, U = 3.459 eV
Os (atom 35 and its equivalents): n₀ = 6.2753, χ₀ = -0.3777 eV⁻¹, χ = -0.1552 eV⁻¹, U = 3.733 eV
Os (atom 36 and its equivalents): n₀ = 6.7057, χ₀ = -0.6305 eV⁻¹, χ = -0.1941 eV⁻¹, U = 3.487 eV



Occupation-matrix control in r²SCAN+U, polymorph S8, Yb with 13 electrons: 12 of 12 starts converged (its two orbital bases give 11 distinct high-spin fillings), and the lowest 10 are listed.
  
start                                                                                     above lowest (eV an ion)  gap (eV)  moments (μB)
↑ x3 y3 z3 x(y2-z2) y(z2-x2) z(x2-y2) xyz, ↓ x3 y3 z3 x(y2-z2) y(z2-x2) z(x2-y2) xyz      0.0000                    0.89      O |m| 0.00 to 0.34 S |m| 0.00 to 0.22 Yb +0.99,-0.99 Os |m| 0.31 to 0.64
↑ z3 xz2 yz2 z(x2-y2) xyz x(x2-3y2) y(3x2-y2), ↓ z3 xz2 yz2 z(x2-y2) xyz x(x2-3y2)        0.0001                    0.89      O |m| 0.00 to 0.34 S |m| 0.00 to 0.22 Yb +0.99,+0.99 Os |m| 0.31 to 0.64
↑ z3 xz2 yz2 z(x2-y2) xyz x(x2-3y2) y(3x2-y2), ↓ z3 xz2 yz2 z(x2-y2) xyz y(3x2-y2)        0.0228                    0.84      O |m| 0.00 to 0.38 S |m| 0.00 to 0.20 Yb +0.99,+0.99 Os |m| 0.38 to 0.88
↑ z3 xz2 yz2 z(x2-y2) xyz x(x2-3y2) y(3x2-y2), ↓ z3 xz2 z(x2-y2) xyz x(x2-3y2) y(3x2-y2)  0.0228                    0.84      O |m| 0.00 to 0.38 S |m| 0.00 to 0.20 Yb +0.99,+0.99 Os |m| 0.38 to 0.88
↑ x3 y3 z3 x(y2-z2) y(z2-x2) z(x2-y2) xyz, ↓ x3 y3 z3 x(y2-z2) y(z2-x2) xyz               0.0228                    0.84      O |m| 0.00 to 0.38 S |m| 0.00 to 0.20 Yb +0.99,+0.99 Os |m| 0.38 to 0.88
↑ x3 y3 z3 x(y2-z2) y(z2-x2) z(x2-y2) xyz, ↓ x3 y3 x(y2-z2) y(z2-x2) z(x2-y2) xyz         0.0310                    0.84      O |m| 0.00 to 0.38 S |m| 0.00 to 0.20 Yb +0.99,+0.99 Os |m| 0.38 to 0.88
↑ z3 xz2 yz2 z(x2-y2) xyz x(x2-3y2) y(3x2-y2), ↓ z3 yz2 z(x2-y2) xyz x(x2-3y2) y(3x2-y2)  0.0310                    0.84      O |m| 0.00 to 0.38 S |m| 0.00 to 0.20 Yb +0.99,+0.99 Os |m| 0.38 to 0.88
↑ x3 y3 z3 x(y2-z2) y(z2-x2) z(x2-y2) xyz, ↓ x3 y3 z3 x(y2-z2) y(z2-x2) z(x2-y2)          0.0876                    1.18      O |m| 0.00 to 0.37 S |m| 0.00 to 0.19 Yb +1.00,+0.99 Os |m| 0.04 to 0.72
↑ x3 y3 z3 x(y2-z2) y(z2-x2) z(x2-y2) xyz, ↓ x3 y3 z3 y(z2-x2) z(x2-y2) xyz               0.0898                    1.18      O |m| 0.00 to 0.37 S |m| 0.00 to 0.19 Yb +1.00,+0.99 Os |m| 0.05 to 0.73
↑ x3 y3 z3 x(y2-z2) y(z2-x2) z(x2-y2) xyz, ↓ x3 y3 z3 x(y2-z2) z(x2-y2) xyz               0.1051                    1.17      O |m| 0.00 to 0.37 S |m| 0.00 to 0.19 Yb +1.00,+1.00 Os |m| 0.02 to 0.72

Occupation-matrix control in r²SCAN+U, polymorph S8, Os with 4 electrons on two of the cell's three Os ions, over which the whole cell's energy is shared, while the others start as they last ended: 9 of 9 starts converged (the shell has 5 high-spin fillings), and the lowest 9 are listed. Heights are counted from the state that the search began with, which lies below them all
start                     above lowest (eV an ion)  gap (eV)  moments (μB)
↑ xz yz xy, ↓ xz          0.0013                    0.92      O |m| 0.00 to 0.35 S |m| 0.00 to 0.30 Yb +0.99,+0.99 Os |m| 0.31 to 0.99
↑ xz yz x2-y2 xy, ↓ none  0.0014                    0.91      O |m| 0.00 to 0.35 S |m| 0.00 to 0.30 Yb +0.99,+0.99 Os |m| 0.31 to 0.99
↑ z2 xz yz xy, ↓ none     0.0014                    0.91      O |m| 0.00 to 0.35 S |m| 0.00 to 0.30 Yb +0.99,+0.99 Os |m| 0.31 to 0.99
↑ xz yz, ↓ xz yz          0.0140                    0.90      O |m| 0.00 to 0.32 S |m| 0.00 to 0.20 Yb +0.99,+0.99 Os |m| 0.06 to 0.83
↑ xz xy, ↓ xz xy          0.1010                    1.03      S |m| 0.00 to 0.20 Yb +0.99,+0.99 Os |m| 0.18 to 0.54
↑ z2 xz yz x2-y2, ↓ none  0.1032                    0.90      O |m| 0.00 to 0.38 S |m| 0.00 to 0.30 Yb +0.99,+0.99 Os |m| 0.36 to 0.87
↑ xz yz xy, ↓ xy          0.1032                    0.90      O |m| 0.00 to 0.38 S |m| 0.00 to 0.30 Yb +0.99,+0.99 Os |m| 0.36 to 0.87
↑ z2 yz x2-y2 xy, ↓ none  0.2363                    0.77      O |m| 0.00 to 0.44 S |m| 0.00 to 0.32 Yb +0.99,+0.99 Os |m| 0.70 to 0.92
↑ z2 xz x2-y2 xy, ↓ none  0.3065                    0.00      O |m| 0.00 to 0.39 S |m| 0.00 to 0.30 Yb +0.99,+0.99 Os |m| 0.55 to 0.87

Occupation-matrix control in r²SCAN+U, polymorph S8, Os with 5 electrons on one of the cell's three Os ions, over which the whole cell's energy is shared, while the others start as they last ended: 5 of 5 starts converged (the shell has 1 high-spin filling), and the lowest 5 are listed. Heights are counted from the state that the search began with, which lies below them all
start                        above lowest (eV an ion)  gap (eV)  moments (μB)
↑ xz yz xy, ↓ xz xy          0.2062                    0.89      O |m| 0.00 to 0.38 S |m| 0.00 to 0.30 Yb +0.99,+0.99 Os |m| 0.36 to 0.87
↑ xz yz xy, ↓ xz yz          0.4618                    0.64      O |m| 0.00 to 0.43 S |m| 0.00 to 0.30 Yb +0.99,+0.99 Os |m| 0.46 to 0.70
↑ xz yz x2-y2 xy, ↓ xz       0.4619                    0.64      O |m| 0.00 to 0.43 S |m| 0.00 to 0.30 Yb +0.99,+0.99 Os |m| 0.46 to 0.70
↑ z2 xz yz x2-y2 xy, ↓ none  0.4726                    0.77      O |m| 0.00 to 0.44 S |m| 0.00 to 0.32 Yb +0.99,+0.99 Os |m| 0.70 to 0.92
↑ xz yz x2-y2 xy, ↓ xy       0.5050                    0.46      O |m| 0.00 to 0.36 S |m| 0.00 to 0.29 Yb +0.99,+0.99 Os |m| 0.28 to 0.81

U-ramping in r²SCAN+U, polymorph S8
share of U  E (eV)        gap (eV)
0           -82688.87842  0.0
0.1         -82687.68098  0.0
0.2         -82686.47192  0.0
0.4         -82684.1135   0.0
0.6         -82681.90047  0.039
0.8         -82679.93655  0.603
1           -82678.05849  0.894

The routes to the ground state at that U, polymorph S8. Each is named for its start, which the run is free to leave. The fillings tried have the nominal charge's count of electrons, or one within an electron of it. Where none of them beat the state that the search began with, an element's lowest filling is that state's
route                          E (eV)        gap (eV)  moments (μB)
lowest of all                  -82678.0877   0.893     O |m| 0.00 to 0.34 S +0.00,+0.00,-0.00,+0.00,+0.00,+0.00,-0.18,+0.22 Yb +0.99,-0.99 Os +0.64,-0.31,+0.54
each element's lowest filling  -82677.97789  1.168     O |m| 0.00 to 0.37 S +0.00,+0.00,-0.00,+0.00,+0.00,+0.00,-0.09,-0.19 Yb +0.99,+0.99 Os +0.72,+0.38,-0.02
Our code's search              -82678.05931  0.898     O |m| 0.00 to 0.32 S +0.00,+0.00,+0.00,+0.00,-0.00,+0.00,+0.19,+0.20 Yb +0.99,-0.99 Os +0.83,-0.33,-0.06
U-ramping                      -82678.05849  0.894     O |m| 0.00 to 0.32 S +0.00,+0.00,+0.00,+0.00,-0.00,+0.00,+0.18,+0.21 Yb +0.99,+0.99 Os +0.83,-0.33,-0.06

Unlike fillings after relaxation of the cell and atoms in r²SCAN+U+D4, polymorph S8. The spin orders are calculated on filling 2
state      atoms  volume (Å³ an atom)  space group  E (eV)        gap (eV)  moments (μB)
filling 1  37     14.303               P1           -82681.3484   1.109     O |m| 0.00 to 0.32 S +0.00,+0.00,-0.00,+0.00,+0.00,+0.00,-0.26,-0.24 Yb +0.99,+0.99 Os +0.64,+0.50,+0.19
filling 2  37     14.371               P1           -82681.36414  1.207     O |m| 0.00 to 0.40 S +0.00,+0.00,+0.00,+0.00,-0.00,+0.00,+0.31,-0.23 Yb +0.99,+0.99 Os +0.88,+0.46,-0.68
filling 3  37     14.294               P1           -82681.33674  1.095     O |m| 0.00 to 0.31 S +0.00,+0.00,-0.00,+0.00,+0.00,+0.00,-0.25,-0.24 Yb +0.99,+0.99 Os +0.63,+0.50,+0.20

The same in HSE06+D4, polymorph S8
state      E (eV)        gap (eV)  moments (μB)
filling 2  -82575.35347  1.384     O |m| 0.00 to 0.45 S +0.00,+0.00,+0.00,+0.00,-0.00,+0.00,+0.16,-0.14 Yb +0.98,+0.98 Os +0.89,+0.36,-0.55
filling 1  -82575.26274  1.145     O |m| 0.00 to 0.38 S +0.00,+0.00,-0.00,+0.00,+0.00,+0.00,-0.19,-0.12 Yb +0.98,+0.99 Os +0.56,+0.40,+0.15

The primitive cell to which the supercells and wavevectors below refer, and its spins, polymorph S8
a =   8.1443   0.0604   0.0084  (Å; length 8.145)
b =  -1.9752   7.9409   0.0359  (Å; length 8.183)
c =  -0.5530  -3.0783   8.1915  (Å; length 8.768)
element  fractional position   moment (μB)
Yb       0.0388 0.9986 0.0520  +0.99
Yb       0.4783 0.4386 0.9803  +0.99
Os       0.1597 0.7557 0.4049  +0.88
Os       0.5765 0.0419 0.4667  +0.46
Os       0.9595 0.4280 0.6606  -0.69

Collinear spin orders in r²SCAN+U, polymorph S8: the lowest 14 of 22, each against parallel spins in its own supercell (rows of the matrix on the primitive cell)
supercell    spins       above parallel (meV a primitive cell)  gap (eV)
110/020/001  uuuudddddu  -174.284                               1.28
101/011/002  uduudduddu  -174.196                               1.28
100/010/001  uudud       -174.110                               1.28
100/010/001  ududu       -173.951                               1.28
100/010/001  uuudu       -173.792                               1.28
100/011/002  uddduduuud  -140.765                               1.24
100/020/001  uddduduuud  -140.735                               1.23
100/011/002  uuuudddddu  -140.624                               1.24
101/010/002  ududududud  -140.624                               1.24
100/011/002  uuddudduud  -140.582                               1.24
200/010/001  ududududud  -140.564                               1.23
101/010/002  uududddudu  -140.522                               1.24
100/011/002  uduudduddu  -140.457                               1.24
101/010/002  uddudduudu  -140.447                               1.24

The order that is called the lowest from here on, polymorph S8
uuuudddddu in 110/020/001

Orders of polymorph S8 that are left out of that ranking and of the fit
supercell    spins       above parallel (meV a primitive cell)  why
100/010/001  uuudd       -47.562                                A shell's filling changed, in it or in its cell's parallel start.
101/011/002  uuduuddudd  64.652                                 A shell's filling changed, in it or in its cell's parallel start.
101/011/002  uddduduuud  184.999                                It lies far off the others' fit, as when an f shell's orbitals turn.
101/011/002  uuuddddduu  64.432                                 A shell's filling changed, in it or in its cell's parallel start.
101/011/002  uduuududdd  -48.493                                A shell's filling changed, in it or in its cell's parallel start.
101/010/002  uddddduuuu  -6.206                                 A shell's filling changed, in it or in its cell's parallel start.
101/011/002  ududdduduu  64.560                                 A shell's filling changed, in it or in its cell's parallel start.
100/011/002  uuduuddudd  -5.852                                 A shell's filling changed, in it or in its cell's parallel start.
100/011/002  uuuddddduu  -5.789                                 A shell's filling changed, in it or in its cell's parallel start.
101/010/002  uuddddduuu  -6.319                                 A shell's filling changed, in it or in its cell's parallel start.
100/010/001  uddud       -60.900                                It lies far off the others' fit, as when an f shell's orbitals turn.
101/010/002  uuuuuddddd  -6.231                                 A shell's filling changed, in it or in its cell's parallel start.
101/010/002  udduuduudd  -53.522                                It lies far off the others' fit, as when an f shell's orbitals turn.
101/010/002  uduuududdd  -6.359                                 A shell's filling changed, in it or in its cell's parallel start.
110/020/001  uuddudduud  -61.427                                It lies far off the others' fit, as when an f shell's orbitals turn.
100/010/002  uuududddud  -60.794                                It lies far off the others' fit, as when an f shell's orbitals turn.

Heisenberg fit, E = −Σ J s·s′ over pairs of unit spins within 7.0 Å, polymorph S8: 20 orders, rms energy 135.762 meV, rms miss of an order that is left out 0.502 meV
pair   distance (Å)  pairs a cell  J (meV)         error (meV)
Os–Os  3.54–3.72     2             -23.172         1.613
Os–Os  4.14–4.14     1             -3.263          3.224
Os–Os  5.75–5.89     2             not determined
Os–Os  6.15–6.15     1             0.008           0.085
Os–Os  6.57–6.57     1             -0.011          0.084
Os–Os  6.81–6.94     2             -9.970          1.612
Os–Yb  4.36–4.36     1             0.026           0.102
Os–Yb  4.69–4.89     3             -0.030          0.062
Os–Yb  4.96–5.05     2             -0.007          0.084
Os–Yb  5.23–5.39     3             -0.024          0.067
Os–Yb  5.54–5.61     2             -0.045          0.051
Os–Yb  5.75–5.78     2             0.005           0.081
Os–Yb  5.98–6.07     2             -0.027          0.073
Os–Yb  6.25–6.32     2             0.041           0.103
Os–Yb  6.96–7.00     3             0.026           0.053
Yb–Yb  4.68–4.68     1             0.063           0.089
Yb–Yb  5.50–5.50     1             0.091           0.072
Yb–Yb  6.35–6.35     1             -0.083          0.065
Yb–Yb  6.56–6.56     1             not determined




Classical Monte Carlo on the fitted couplings, without anisotropy, polymorph S8. Those that aren't determined keep the damped fit's own values. The order parameter m is the root of the spins' share in their strongest wavevector, and the other columns are the largest cell's. χ is from the net moment's mean square with nothing subtracted, so in a cell with a net moment it grows with the cell
T (K)  m, 320 spins  m, 1080 spins  m, 4000 spins  C (k_B a spin)  χ (μB/T a spin)  net moment / saturation  wavevector
6.74   0.381         0.290          0.299          0.65            0.0128           0.011                    0.1 0.8 0.5
8.95   0.378         0.275          0.299          0.63            0.0105           0.012                    0.1 0.8 0.5
11.1   0.403         0.307          0.292          0.73            0.00855          0.012                    0.1 0.8 0.625
14.7   0.359         0.303          0.309          0.58            0.00761          0.013                    0.1 0.8 0.875
19.5   0.370         0.278          0.281          0.77            0.00684          0.014                    0.1 0.8 0.75
24.1   0.368         0.267          0.267          0.79            0.00835          0.017                    0.1 0.8 0.25
32     0.359         0.289          0.174          0.67            0.0167           0.028                    0 0 0.25
42.4   0.358         0.263          0.167          0.59            0.0119           0.028                    0 0 0.375

Peaks in that Monte Carlo, polymorph S8
spins  peak of m's variance (K)  maximum of smoothed C (K)  its height (k_B a spin)
320    27.99                     29.8                       0.73
1080   32.16                     25.9                       0.76
4000   20.62                     2 (the coldest run)        0.87
peak of m's variance for 8 sets of couplings drawn from the fit's errors, each cooled through half as many temperatures, 320 spins (K): 44.32, 20.73, 29.0, 16.06, 65.44, 29.71, 21.12, 34.13
their standard deviation (K): 15.97
m at the lowest temperature (2 K), from the smallest cell to the largest: 0.405, 0.289, 0.295
the largest cell's strongest wavevector at the 20 temperatures below the peak: 0.1 0.8 0.5 at 7; 0.1 0.8 0.875 at 3; 0.1 0.8 0.625 at 3; 0.1 0.8 0.75 at 2; others at 5
its highest m there: 0.366, too low to establish an order with one wavevector

The lowest order after its own relaxation in r²SCAN+U+D4, polymorph S8. A supercell has its own k-mesh, so this energy doesn't compare with the primitive cell's
state         atoms  volume (Å³ an atom)  space group  E (eV)        gap (eV)  moments (μB)
lowest order  74     14.436               P1           -165363.0671  1.295     O |m| 0.00 to 0.34 S |m| 0.00 to 0.31 Yb +0.99,+0.99,-0.99,-0.99 Os +0.85,+0.40,-1.06,-0.85,-0.40,+1.06


Our DFT code, the lowest of the runs with spin–orbit coupling, polymorph S8. Fully relativistic potentials give this energy a zero of its own.
  R²SCAN+U gives a shell that isn't half full too little orbital moment, in an f shell by several times, so its orbital and total
  moments here are unreliable
Magnetization: |M| = 0.0000 μB,  M = (-0.0000, -0.0000, +0.0000) μB
E sigma→0 (E₀):  -165108.565899 eV
--- Hubbard shell moments (per corrected site; Tr N in electrons; μ in μ_B) ---
  shell 0 (Yb): Tr N=12.9803  μ_S=(+0.0662, -0.7991, +0.4030)  μ_L=(+0.0508, -0.5357, +0.2729)  μ=(+0.1170, -1.3348, +0.6760)
  shell 1 (Yb): Tr N=12.9791  μ_S=(+0.0663, -0.8016, +0.4039)  μ_L=(+0.0540, -0.5537, +0.2857)  μ=(+0.1203, -1.3553, +0.6896)
  shell 2 (Os): Tr N=6.0244  μ_S=(+0.1166, -1.2811, +0.6495)  μ_L=(+0.0091, -0.0030, -0.0040)  μ=(+0.1257, -1.2841, +0.6456)
  shell 3 (Os): Tr N=6.2423  μ_S=(+0.0450, -0.5619, +0.2816)  μ_L=(-0.0305, -0.1866, -0.0353)  μ=(+0.0145, -0.7485, +0.2464)
  shell 4 (Os): Tr N=6.5224  μ_S=(-0.1159, +1.3471, -0.6728)  μ_L=(-0.0003, +0.1709, -0.0382)  μ=(-0.1162, +1.5180, -0.7110)
  (the other shells' lines are left out)



Our DFT code, high-frequency dielectric tensor by linear response in HSE06, polymorph S8, and the hybrid's share of exact exchange
  5.449    3.058    0.036
  3.059    7.119    0.138
  0.036    0.138    3.186
3 / trace = 3 / 15.753 = 0.19
Our DFT code warned that the k-mesh looks too coarse for this response.

On the structure relaxed in r2SCAN+EpsX+D4, polymorph S8 (74 atoms, P1, 14.205 Å³ an atom). The gaps are between the points of a coarse k-mesh, and so are upper limits
method and order                E (eV)         gap (eV)  net moment (μB)  moments (μB)
r2SCAN+EpsX+D4, lowest order    -165333.79099  1.921     0.0              O |m| 0.00 to 0.39 S |m| 0.00 to 0.30 Yb +0.99,+0.99,-0.99,-0.99 Os +0.86,+0.25,-0.92,-0.86,-0.25,+0.92
r2SCAN+EpsX+D4, parallel spins  -165333.79095  1.904     12.0             O |m| 0.00 to 0.39 S |m| 0.00 to 0.30 Yb +0.99,+0.99,+0.99,+0.99 Os +0.86,-0.25,+0.92,+0.86,-0.25,+0.92
HSE06+D4, lowest order          -165151.17646  1.327     0.0              O |m| 0.00 to 0.39 S |m| 0.00 to 0.29 Yb +0.98,+0.98,-0.98,-0.98 Os +0.85,+0.20,-0.89,-0.85,-0.20,+0.89
the run started with parallel spins ended with some of them reversed

The lowest order's own cell after that relaxation, and its moments over 0.3 μB, polymorph S8
a =  -0.5394  -3.0647   8.2246  (Å; length 8.794)
b =   6.1302   7.9550   0.0480  (Å; length 10.043)
c = -10.0224   7.8090   0.0036  (Å; length 12.705)
element  fractional position   moment (μB)
O        0.4639 0.6171 0.2253  +0.39
S        0.6139 0.3958 0.2614  +0.30
Yb       0.0499 0.0172 0.9778  +0.99
Yb       0.9822 0.4558 0.9772  +0.99
Os       0.4059 0.4596 0.2976  +0.86
Os       0.6546 0.6926 0.7379  -0.92
O        0.4639 0.1171 0.7253  -0.39
S        0.6139 0.8958 0.7614  -0.30
Yb       0.0499 0.5172 0.4778  -0.99
Yb       0.9822 0.9558 0.4772  -0.99
Os       0.4059 0.9596 0.7976  -0.86
Os       0.6546 0.1926 0.2379  +0.92
